# Powder patterns and thermal motion: Ba3Ta4Ga13, polymorph S2

DFT here is VASP in r²SCAN+rVV10.

Ba3Ta4Ga13 is treated as an alloy, with no charges.

Conventional cell of polymorph S2 at 300 K, from DFT's static cell and the learned potential's expansion by zero-point and thermal motion together
| Space group | a (Å) | b | c | α (°) | β | γ |
| --- | --- | --- | --- | --- | --- | --- |
| Amm2 | 5.985 | 7.486 | 37.819 | 90.0 | 90.0 | 90.0 |

Its highest X-ray peaks from 2θ = 3.1° to 70°, simulated for a wavelength of 1.5406 Å and lines 0.12° wide, each given by the reflection that adds the most at its top, and how far the learned potential's own cell would shift that
| h k l | d (Å) | 2θ (°) | Peak's height (highest = 100) | Shift in 2θ (°) |
| --- | --- | --- | --- | --- |
| 0 0 2 | 18.909 | 4.67 | 100 | 0.03 |
| 0 0 4 | 9.455 | 9.35 | 11 | 0.05 |
| 0 2 12 | 2.411 | 37.27 | 11 | −0.19 |
| 2 0 10 | 2.347 | 38.33 | 9 | 0.11 |
| 2 2 0 | 2.337 | 38.49 | 17 | −0.29 |
| 2 2 2 | 2.320 | 38.79 | 8 | −0.28 |

Mean square displacements in S2 at 300 K, in the learned potential (Å²)
| Ga | Ba | Ta |
| --- | --- | --- |
| 0.0114 | 0.0107 | 0.0046 |

Limits and warnings
Texture, absorption, anomalous scattering and diffuse scattering are left out.
